# Excerpts of the magnetic runs: Mn3Sn2SO9 (part 1 of 4)

The nominal charges in Mn3Sn2SO9 are Mn +4, Sn +4, S -2 and O -2.

Starting structure, polymorph S21, as r²SCAN+rVV10 relaxed it
atoms  volume (Å³ an atom)
30     12.763

Our DFT code, linear response in r²SCAN+U, polymorph S21, in a first state, with U in = Mn 4.0 eV, cell repeated 2×1×1
Crystal: 60 atoms, lattice volume = 765.779 Å³
Mn (atom 20 and its equivalents): n₀ = 5.1980, χ₀ = -0.0494 eV⁻¹, χ = -0.0420 eV⁻¹, U = 3.584 eV
Mn (atom 21 and its equivalents): n₀ = 5.1926, χ₀ = -0.0454 eV⁻¹, χ = -0.0397 eV⁻¹, U = 3.148 eV
Mn (atom 22 and its equivalents): n₀ = 5.1905, χ₀ = -0.0455 eV⁻¹, χ = -0.0396 eV⁻¹, U = 3.292 eV
Mn (atom 23 and its equivalents): n₀ = 5.2009, χ₀ = -0.0497 eV⁻¹, χ = -0.0422 eV⁻¹, U = 3.584 eV
Mn (atom 24 and its equivalents): n₀ = 5.1797, χ₀ = -0.0404 eV⁻¹, χ = -0.0360 eV⁻¹, U = 3.022 eV
Mn (atom 25 and its equivalents): n₀ = 5.1712, χ₀ = -0.0397 eV⁻¹, χ = -0.0356 eV⁻¹, U = 2.951 eV

Our DFT code, linear response in r²SCAN+U, polymorph S21, in the lowest state of the search below, with U in = Mn 3.26 eV, cell repeated 2×1×1
Crystal: 60 atoms, lattice volume = 765.779 Å³
Mn (atom 20 and its equivalents): n₀ = 5.2090, χ₀ = -0.0543 eV⁻¹, χ = -0.0452 eV⁻¹, U = 3.697 eV
Mn (atom 21 and its equivalents): n₀ = 5.2036, χ₀ = -0.0496 eV⁻¹, χ = -0.0428 eV⁻¹, U = 3.242 eV
Mn (atom 22 and its equivalents): n₀ = 5.2011, χ₀ = -0.0498 eV⁻¹, χ = -0.0426 eV⁻¹, U = 3.390 eV
Mn (atom 23 and its equivalents): n₀ = 5.2119, χ₀ = -0.0546 eV⁻¹, χ = -0.0454 eV⁻¹, U = 3.691 eV
Mn (atom 24 and its equivalents): n₀ = 5.1899, χ₀ = -0.0441 eV⁻¹, χ = -0.0388 eV⁻¹, U = 3.137 eV
Mn (atom 25 and its equivalents): n₀ = 5.1814, χ₀ = -0.0436 eV⁻¹, χ = -0.0384 eV⁻¹, U = 3.067 eV

U by element, polymorph S21. The U used comes from the state before the last search, as the mean over that element's sites, and the last column is how far it moves when recalculated in that search's lowest state
element  U used (eV)  from             change (eV)
Mn       3.26         linear response  0.11

Occupation-matrix control in r²SCAN+U, polymorph S21, Mn with 3 electrons: 12 of 12 starts converged, and the lowest 10 end within 1 meV an ion of each other
above lowest (eV an ion)  gap (eV)  moments (μB)
0.0000                    1.13      Mn |m| 4.02 to 4.23

Our DFT code, U-ramping in r²SCAN+U, polymorph S21 (some columns)
ramp step   1: up U = 0.0000 eV  F+E_penalty+E_count = -59628.92046778 eV  (n_scf = 27, accepted)
ramp step   2: up U = 0.2500 eV  F+E_penalty+E_count = -59628.67384598 eV  (n_scf = 11, accepted)
ramp step   3: up U = 0.5000 eV  F+E_penalty+E_count = -59628.43246510 eV  (n_scf = 11, accepted)
ramp step   4: up U = 1.0000 eV  F+E_penalty+E_count = -59627.96467075 eV  (n_scf = 12, accepted)
ramp step   5: up U = 1.5000 eV  F+E_penalty+E_count = -59627.51577347 eV  (n_scf = 12, accepted)
ramp step   6: up U = 2.2500 eV  F+E_penalty+E_count = -59626.87547466 eV  (n_scf = 12, accepted)
ramp step   7: up U = 3.0000 eV  F+E_penalty+E_count = -59626.27198876 eV  (n_scf = 12, accepted)
ramp step   8: up U = 3.2600 eV  F+E_penalty+E_count = -59626.07084616 eV  (n_scf = 11, accepted)

The routes to the ground state at that U, polymorph S21. Each is named for its start, which the run is free to leave. The fillings tried have the nominal charge's count of electrons, or one within an electron of it. Where none of them beat the state that the search began with, an element's lowest filling is that state's
route                          E (eV)        gap (eV)  moments (μB)
lowest of all                  -59626.22986  1.683     Mn -4.00,-4.06,+4.05,+4.02,-4.18,+4.22
each element's lowest filling  -59626.07084  1.13      Mn +4.02,+4.07,+4.07,+4.03,+4.19,+4.23
Our code's search              -59626.22986  1.683     Mn -4.00,-4.06,+4.05,+4.02,-4.18,+4.22
U-ramping                      -59626.07085  1.129     Mn +4.02,+4.07,+4.07,+4.03,+4.19,+4.23

The state that goes on, after relaxation of the cell and atoms in r²SCAN+U+D4, polymorph S21
state      atoms  volume (Å³ an atom)  space group  E (eV)        gap (eV)  moments (μB)
filling 1  30     12.976               P1           -59629.14488  1.248     Mn +4.06,+4.11,+4.10,+4.07,+4.22,+4.25

The primitive cell to which the supercells and wavevectors below refer, and its spins, polymorph S21
a =   5.5336  -0.0037  -0.0166  (Å; length 5.534)
b =   0.0054   6.1382  -0.0165  (Å; length 6.138)
c =   0.2258   0.0598  11.4595  (Å; length 11.462)
element  fractional position   moment (μB)
Mn       0.9164 0.8410 0.7434  +4.06
Mn       0.9402 0.3391 0.2732  +4.11
Mn       0.4415 0.6630 0.2540  +4.10
Mn       0.4151 0.1579 0.7399  +4.07
Mn       0.4125 0.1791 0.1168  +4.22
Mn       0.9195 0.8124 0.1084  +4.25

Collinear spin orders in r²SCAN+U, polymorph S21: the lowest 14 of 47, each against parallel spins in its own supercell (rows of the matrix on the primitive cell)
supercell    spins         above parallel (meV a primitive cell)  gap (eV)
100/010/002  ududdududuud  -138.972                               1.76
100/010/001  uuddud        -138.881                               1.75
100/010/001  ududdu        -135.645                               1.75
100/010/002  uudduddduudu  -135.557                               1.75
100/010/001  ududud        -133.301                               1.75
100/010/001  ududdd        -132.515                               1.73
100/011/002  uduudududdud  -131.596                               1.93
100/011/002  uuddudududdu  -131.141                               1.75
100/010/001  uudduu        -130.740                               1.75
100/020/001  uduudududdud  -130.546                               1.92
100/011/002  uuduuddduddu  -130.445                               1.92
100/010/001  uudddu        -129.435                               1.75
100/011/002  uduuuududddd  -124.659                               1.93
100/011/002  uududddduduu  -121.412                               1.92

The order that is called the lowest from here on, polymorph S21
ududdududuud in 100/010/002


Our DFT code, HSE06, polymorph S21, the lowest order, run in supercell 100/010/002
Crystal: 60 atoms, lattice volume = 778.535 Å³
Magnetization: 0.0000 μB (266.0000 up, 266.0000 down)
Absolute magnetization: 58.4795 μB (∫|ρ↑−ρ↓|, with the PAW one-centre terms)
E sigma→0 (E₀):  -119041.261351 eV

Our DFT code, HSE06, polymorph S21, a rival (uuddud in 100/010/001), run in supercell 100/010/002
Crystal: 60 atoms, lattice volume = 778.535 Å³
Magnetization: 0.0000 μB (266.0000 up, 266.0000 down)
Absolute magnetization: 58.4809 μB (∫|ρ↑−ρ↓|, with the PAW one-centre terms)
E sigma→0 (E₀):  -119041.261193 eV

That rival above the lowest order, polymorph S21. It is the closest among the orders that fit one supercell with the lowest, kept their moments before the hybrid and differ from it in the fitted pairs' alignments. The hybrid's difference is rounded to a hundredth of a meV
functional  meV a primitive cell
r²SCAN+U    0.092
HSE06       0.080



The lowest order after its own relaxation in r²SCAN+U+D4, polymorph S21. A supercell has its own k-mesh, so this energy doesn't compare with the primitive cell's
state         atoms  volume (Å³ an atom)  space group  E (eV)       gap (eV)  moments (μB)
lowest order  60     12.953               P1           -119258.584  1.762     Mn |m| 4.03 to 4.24


Our DFT code, the lowest of the runs with spin–orbit coupling, polymorph S21. Fully relativistic potentials give this energy a zero of its own.
Magnetization: |M| = 0.0000 μB,  M = (+0.0000, +0.0000, +0.0000) μB
E sigma→0 (E₀):  -119155.172642 eV
--- Hubbard shell moments (per corrected site; Tr N in electrons; μ in μ_B) ---
  shell 0 (Mn): Tr N=5.2113  μ_S=(+0.5016, +0.3388, +4.6664)  μ_L=(-0.0000, +0.0002, +0.0006)  μ=(+0.5016, +0.3390, +4.6670)
  shell 1 (Mn): Tr N=5.2053  μ_S=(-0.5036, -0.3401, -4.6847)  μ_L=(-0.0001, -0.0001, -0.0010)  μ=(-0.5037, -0.3402, -4.6857)
  shell 2 (Mn): Tr N=5.2030  μ_S=(+0.5031, +0.3398, +4.6801)  μ_L=(+0.0001, +0.0001, +0.0009)  μ=(+0.5032, +0.3398, +4.6811)
  shell 3 (Mn): Tr N=5.2143  μ_S=(-0.5013, -0.3387, -4.6640)  μ_L=(+0.0000, +0.0001, -0.0006)  μ=(-0.5013, -0.3386, -4.6646)
  shell 4 (Mn): Tr N=5.1876  μ_S=(-0.5073, -0.3426, -4.7193)  μ_L=(-0.0001, +0.0002, -0.0006)  μ=(-0.5074, -0.3425, -4.7198)
  (the other shells' lines are left out)



Our DFT code, high-frequency dielectric tensor by linear response in HSE06, polymorph S21, and the hybrid's share of exact exchange
  3.580   -0.027   -0.009
 -0.027    3.565   -0.030
 -0.009   -0.030    3.311
3 / trace = 3 / 10.456 = 0.287
Our DFT code warned that the k-mesh looks too coarse for this response.

On the structure relaxed in r2SCAN+EpsX+D4, polymorph S21 (60 atoms, P1, 12.547 Å³ an atom). The gaps are between the points of a coarse k-mesh, and so are upper limits
method and order                E (eV)         gap (eV)  net moment (μB)  moments (μB)
r2SCAN+EpsX+D4, lowest order    -119236.37035  3.955     0.0              Mn |m| 4.03 to 4.25
r2SCAN+EpsX+D4, parallel spins  -119235.97403  3.386     60.0             O |m| 0.01 to 0.10 Mn |m| 4.05 to 4.25
HSE06+D4, lowest order          -119054.84252  2.404     0.0              Mn |m| 3.97 to 4.20

The lowest order's own cell after that relaxation, and its moments over 0.3 μB, polymorph S21
a =   5.4610  -0.0053  -0.0186  (Å; length 5.461)
b =   0.0035   6.0710  -0.0265  (Å; length 6.071)
c =   0.4367   0.0800  22.7057  (Å; length 22.710)
element  fractional position   moment (μB)
Mn       0.9159 0.8473 0.3720  +4.03
Mn       0.9378 0.3432 0.1358  -4.09
Mn       0.4386 0.6586 0.1255  +4.07
Mn       0.4134 0.1559 0.3702  -4.05
Mn       0.4128 0.1777 0.0589  -4.22
Mn       0.9192 0.8131 0.0550  +4.25
Mn       0.9159 0.8473 0.8720  -4.03
Mn       0.9378 0.3432 0.6358  +4.09
Mn       0.4386 0.6586 0.6255  -4.07
Mn       0.4134 0.1559 0.8702  +4.05
Mn       0.4128 0.1777 0.5589  +4.22
Mn       0.9192 0.8131 0.5550  -4.25

Starting structure, polymorph S2, as r²SCAN+rVV10 relaxed it
atoms  volume (Å³ an atom)
30     12.374

Our DFT code, linear response in r²SCAN+U, polymorph S2, in a first state, with U in = Mn 4.0 eV, cell repeated 2×1×1
Crystal: 60 atoms, lattice volume = 742.447 Å³
Mn (atom 20 and its equivalents): n₀ = 5.1737, χ₀ = -0.0407 eV⁻¹, χ = -0.0363 eV⁻¹, U = 2.984 eV
Mn (atom 21 and its equivalents): n₀ = 5.1812, χ₀ = -0.0403 eV⁻¹, χ = -0.0358 eV⁻¹, U = 3.107 eV
Mn (atom 22 and its equivalents): n₀ = 5.1815, χ₀ = -0.0406 eV⁻¹, χ = -0.0361 eV⁻¹, U = 3.092 eV
Mn (atom 23 and its equivalents): n₀ = 5.1804, χ₀ = -0.0436 eV⁻¹, χ = -0.0382 eV⁻¹, U = 3.187 eV
Mn (atom 24 and its equivalents): n₀ = 5.1930, χ₀ = -0.0414 eV⁻¹, χ = -0.0366 eV⁻¹, U = 3.134 eV
Mn (atom 25 and its equivalents): n₀ = 5.1851, χ₀ = -0.0416 eV⁻¹, χ = -0.0369 eV⁻¹, U = 3.060 eV

Our DFT code, linear response in r²SCAN+U, polymorph S2, in the lowest state of the search below, with U in = Mn 3.09 eV, cell repeated 2×1×1
Crystal: 60 atoms, lattice volume = 742.447 Å³
Mn (atom 20 and its equivalents): n₀ = 5.1859, χ₀ = -0.0456 eV⁻¹, χ = -0.0399 eV⁻¹, U = 3.139 eV
Mn (atom 21 and its equivalents): n₀ = 5.1939, χ₀ = -0.0450 eV⁻¹, χ = -0.0393 eV⁻¹, U = 3.256 eV
Mn (atom 22 and its equivalents): n₀ = 5.1943, χ₀ = -0.0454 eV⁻¹, χ = -0.0396 eV⁻¹, U = 3.243 eV
Mn (atom 23 and its equivalents): n₀ = 5.1935, χ₀ = -0.0487 eV⁻¹, χ = -0.0419 eV⁻¹, U = 3.316 eV
Mn (atom 24 and its equivalents): n₀ = 5.2061, χ₀ = -0.0461 eV⁻¹, χ = -0.0400 eV⁻¹, U = 3.278 eV
Mn (atom 25 and its equivalents): n₀ = 5.1985, χ₀ = -0.0465 eV⁻¹, χ = -0.0405 eV⁻¹, U = 3.202 eV

U by element, polymorph S2. The U used comes from the state before the last search, as the mean over that element's sites, and the last column is how far it moves when recalculated in that search's lowest state
element  U used (eV)  from             change (eV)
Mn       3.09         linear response  0.15

Occupation-matrix control in r²SCAN+U, polymorph S2, Mn with 3 electrons: 12 of 12 starts converged, and the lowest 10 end within 1 meV an ion of each other
above lowest (eV an ion)  gap (eV)  moments (μB)
0.0000                    2.03      Mn |m| 4.05 to 4.25

Our DFT code, U-ramping in r²SCAN+U, polymorph S2 (some columns)
ramp step   1: up U = 0.0000 eV  F+E_penalty+E_count = -59628.95768228 eV  (n_scf = 26, accepted)
ramp step   2: up U = 0.2500 eV  F+E_penalty+E_count = -59628.73374898 eV  (n_scf = 11, accepted)
ramp step   3: up U = 0.5000 eV  F+E_penalty+E_count = -59628.51436818 eV  (n_scf = 11, accepted)
ramp step   4: up U = 1.0000 eV  F+E_penalty+E_count = -59628.08875110 eV  (n_scf = 12, accepted)
ramp step   5: up U = 1.5000 eV  F+E_penalty+E_count = -59627.67986514 eV  (n_scf = 12, accepted)
ramp step   6: up U = 2.2500 eV  F+E_penalty+E_count = -59627.09599712 eV  (n_scf = 12, accepted)
ramp step   7: up U = 3.0000 eV  F+E_penalty+E_count = -59626.54511300 eV  (n_scf = 12, accepted)
ramp step   8: up U = 3.0900 eV  F+E_penalty+E_count = -59626.48110629 eV  (n_scf = 9, accepted)

The routes to the ground state at that U, polymorph S2. Each is named for its start, which the run is free to leave. The fillings tried have the nominal charge's count of electrons, or one within an electron of it. Where none of them beat the state that the search began with, an element's lowest filling is that state's
route                          E (eV)        gap (eV)  moments (μB)
lowest of all                  -59626.55347  2.429     Mn -4.09,-4.24,+4.25,+4.04,-4.15,+4.14
each element's lowest filling  -59626.4811   2.029     Mn +4.10,+4.24,+4.25,+4.05,+4.16,+4.14
Our code's search              -59626.55347  2.429     Mn -4.09,-4.24,+4.25,+4.04,-4.15,+4.14
U-ramping                      -59626.48111  2.028     Mn +4.10,+4.24,+4.25,+4.05,+4.16,+4.14

The state that goes on, after relaxation of the cell and atoms in r²SCAN+U+D4, polymorph S2
state      atoms  volume (Å³ an atom)  space group  E (eV)        gap (eV)  moments (μB)
filling 1  30     12.54                P1           -59629.56573  2.106     Mn +4.14,+4.27,+4.27,+4.08,+4.19,+4.17

The primitive cell to which the supercells and wavevectors below refer, and its spins, polymorph S2
a =   5.3455  -0.0034  -0.0019  (Å; length 5.346)
b =   1.7326   8.0138   0.0236  (Å; length 8.199)
c =   0.0321   0.5401   8.7824  (Å; length 8.799)
element  fractional position   moment (μB)
Mn       0.8222 0.4987 0.6730  +4.14
Mn       0.5858 0.1743 0.0485  +4.27
Mn       0.7032 0.8134 0.9790  +4.27
Mn       0.4918 0.4682 0.3425  +4.08
Mn       0.0643 0.1832 0.4628  +4.19
Mn       0.1693 0.8078 0.5773  +4.17

Collinear spin orders in r²SCAN+U, polymorph S2: the lowest 14 of 51, each against parallel spins in its own supercell (rows of the matrix on the primitive cell)
supercell    spins         above parallel (meV a primitive cell)  gap (eV)
101/010/002  uuudduddduud  -65.233                                2.56
100/010/002  uuududdddudu  -63.698                                2.56
100/010/001  uuddud        -61.787                                2.50
100/010/001  uduudd        -61.426                                2.60
101/011/002  uudddudduuud  -61.245                                2.60
200/010/001  ududdududuud  -61.098                                2.57
200/010/001  uudddudduuud  -60.440                                2.51
100/010/001  ududud        -56.915                                2.49
101/010/002  udddduduuuud  -56.309                                2.52
101/011/002  ududuudududd  -54.392                                2.55
100/010/001  uddudd        -53.753                                2.56
100/010/001  uuudud        -51.850                                2.49
100/010/001  udddud        -51.283                                2.50
101/010/002  uuuuuudddddd  -47.791                                2.56

The order that is called the lowest from here on, polymorph S2
uuudduddduud in 101/010/002


Our DFT code, HSE06, polymorph S2, the lowest order, run in supercell 101/010/002
Crystal: 60 atoms, lattice volume = 752.401 Å³
Magnetization: 0.0000 μB (266.0000 up, 266.0000 down)
Absolute magnetization: 58.6355 μB (∫|ρ↑−ρ↓|, with the PAW one-centre terms)
E sigma→0 (E₀):  -119041.087999 eV

Our DFT code, HSE06, polymorph S2, a rival (uuddud in 100/010/001), run in supercell 101/010/002
Crystal: 60 atoms, lattice volume = 752.401 Å³
Magnetization: 0.0000 μB (266.0000 up, 266.0000 down)
Absolute magnetization: 58.6447 μB (∫|ρ↑−ρ↓|, with the PAW one-centre terms)
E sigma→0 (E₀):  -119041.079077 eV

That rival above the lowest order, polymorph S2. It is the closest among the orders that fit one supercell with the lowest, kept their moments before the hybrid and differ from it in the fitted pairs' alignments. The hybrid's difference is rounded to a hundredth of a meV
functional  meV a primitive cell
r²SCAN+U    3.447
HSE06       4.460
other orders that lie below that rival in r²SCAN+U and weren't run in HSE06: 1, the nearest within 1.535 meV of the lowest

Classical Monte Carlo on the fitted couplings, without anisotropy, polymorph S2. Those that aren't determined keep the damped fit's own values. The order parameter m is the root of the spins' share in their strongest wavevector, and the other columns are the largest cell's. χ is from the net moment's mean square with nothing subtracted, so in a cell with a net moment it grows with the cell
T (K)  m, 576 spins  m, 1152 spins  m, 3456 spins  C (k_B a spin)  χ (μB/T a spin)  net moment / saturation  wavevector
3.25   0.766         0.758          0.755          1.16            0.102            0.005                    0.5 0 0.5
4.32   0.725         0.722          0.706          1.00            0.0782           0.005                    0.5 0 0.5
5.34   0.690         0.684          0.672          0.99            0.0875           0.005                    0.5 0 0.5
7.08   0.620         0.605          0.585          0.96            0.0707           0.006                    0.5 0 0.5
9.4    0.462         0.447          0.425          1.00            0.0649           0.006                    0.5 0 0.5
11.6   0.291         0.231          0.159          1.04            0.0631           0.007                    0.417 0 0.5
15.4   0.223         0.168          0.108          0.86            0.061            0.008                    0.417 0 0.5
20     0.205         0.155          0.095          0.61            0.0563           0.008                    0.417 0.875 0.667
25.3   0.197         0.146          0.090          0.67            0.0515           0.009                    0.5 0 0.333

Peaks in that Monte Carlo, polymorph S2
spins  peak of m's variance (K)  maximum of smoothed C (K)  its height (k_B a spin)
576    10.26                     10.1                       1.37
1152   10.62                     9.4                        1.43
3456   10.17                     2.28                       1.32
peak of m's variance for 8 sets of couplings drawn from the fit's errors, each cooled through half as many temperatures, 576 spins (K): 8.0, 21.14, 6.86, 9.06, 7.95, 7.01, 10.65, 10.56
their standard deviation (K): 4.67
m at the lowest temperature (1.6 K), from the smallest cell to the largest: 0.822, 0.760, 0.790
the largest cell's strongest wavevector at the 30 temperatures below the peak: 0.5 0 0.5 at 30
its highest m there: 0.790

The lowest order after its own relaxation in r²SCAN+U+D4, polymorph S2. A supercell has its own k-mesh, so this energy doesn't compare with the primitive cell's
state         atoms  volume (Å³ an atom)  space group  E (eV)         gap (eV)  moments (μB)
lowest order  60     12.522               P1           -119259.26905  2.562     Mn |m| 4.06 to 4.27



Our DFT code, the lowest of the runs with spin–orbit coupling, polymorph S2. Fully relativistic potentials give this energy a zero of its own.
Magnetization: |M| = 0.0000 μB,  M = (-0.0000, -0.0000, +0.0000) μB
E sigma→0 (E₀):  -119155.753646 eV
--- Hubbard shell moments (per corrected site; Tr N in electrons; μ in μ_B) ---
  shell 0 (Mn): Tr N=5.1872  μ_S=(+4.6514, +0.9921, -0.0433)  μ_L=(+0.0006, +0.0002, -0.0000)  μ=(+4.6521, +0.9923, -0.0433)
  shell 1 (Mn): Tr N=5.1904  μ_S=(+4.6540, +0.9927, -0.0433)  μ_L=(+0.0005, +0.0001, +0.0001)  μ=(+4.6546, +0.9928, -0.0432)
  shell 2 (Mn): Tr N=5.1886  μ_S=(+4.6567, +0.9932, -0.0433)  μ_L=(+0.0006, +0.0002, -0.0001)  μ=(+4.6573, +0.9934, -0.0434)
  shell 3 (Mn): Tr N=5.1939  μ_S=(-4.6331, -0.9882, +0.0432)  μ_L=(-0.0009, -0.0002, +0.0001)  μ=(-4.6340, -0.9884, +0.0432)
  shell 4 (Mn): Tr N=5.2022  μ_S=(-4.6450, -0.9907, +0.0432)  μ_L=(-0.0006, -0.0002, +0.0001)  μ=(-4.6455, -0.9909, +0.0433)
  (the other shells' lines are left out)



Our DFT code, high-frequency dielectric tensor by linear response in HSE06, polymorph S2, and the hybrid's share of exact exchange
  3.746    0.005    0.011
  0.005    3.429    0.028
  0.011    0.028    3.638
3 / trace = 3 / 10.813 = 0.277
Our DFT code warned that the k-mesh looks too coarse for this response.

On the structure relaxed in r2SCAN+EpsX+D4, polymorph S2 (60 atoms, P1, 12.163 Å³ an atom). The gaps are between the points of a coarse k-mesh, and so are upper limits
method and order                E (eV)         gap (eV)  net moment (μB)  moments (μB)
r2SCAN+EpsX+D4, lowest order    -119237.66604  4.801     0.0              Mn |m| 4.07 to 4.28
r2SCAN+EpsX+D4, parallel spins  -119237.49336  4.314     60.0             O |m| 0.02 to 0.11 Mn |m| 4.08 to 4.28
HSE06+D4, lowest order          -119055.00554  3.313     0.0              Mn |m| 4.02 to 4.23

The lowest order's own cell after that relaxation, and its moments over 0.3 μB, polymorph S2
a =   1.7188   7.9302   0.0159  (Å; length 8.114)
b =  -5.2623   0.5277   8.6928  (Å; length 10.175)
c =   5.3268   0.5245   8.6893  (Å; length 10.206)
element  fractional position   moment (μB)
Mn       0.4988 0.9245 0.7470  +4.13
Mn       0.1734 0.7311 0.3180  +4.27
Mn       0.8147 0.1378 0.8409  +4.28
Mn       0.4675 0.9255 0.4181  -4.07
Mn       0.1826 0.1994 0.2637  -4.19
Mn       0.8072 0.2044 0.3725  +4.16
Mn       0.4988 0.4245 0.2470  -4.13
Mn       0.1734 0.2311 0.8180  -4.27
Mn       0.8147 0.6378 0.3409  -4.28
Mn       0.4675 0.4255 0.9181  +4.07
Mn       0.1826 0.6994 0.7637  +4.19
Mn       0.8072 0.7044 0.8725  -4.16

Starting structure, polymorph S3, as r²SCAN+rVV10 relaxed it
atoms  volume (Å³ an atom)
15     13.555

Our DFT code, linear response in r²SCAN+U, polymorph S3, in a first state, with U in = Mn 4.0 eV, cell repeated 2×2×1
Crystal: 60 atoms, lattice volume = 813.298 Å³
Mn (atom 10 and its equivalents): n₀ = 5.1949, χ₀ = -0.0466 eV⁻¹, χ = -0.0403 eV⁻¹, U = 3.363 eV
Mn (atom 11 and its equivalents): n₀ = 5.1820, χ₀ = -0.0413 eV⁻¹, χ = -0.0365 eV⁻¹, U = 3.212 eV
Mn (atom 12 and its equivalents): n₀ = 5.1591, χ₀ = -0.0371 eV⁻¹, χ = -0.0335 eV⁻¹, U = 2.822 eV

Our DFT code, linear response in r²SCAN+U, polymorph S3, in the lowest state of the search below, with U in = Mn 3.13 eV, cell repeated 2×2×1
Crystal: 60 atoms, lattice volume = 813.298 Å³
Mn (atom 10 and its equivalents): n₀ = 5.2084, χ₀ = -0.0518 eV⁻¹, χ = -0.0439 eV⁻¹, U = 3.473 eV
Mn (atom 11 and its equivalents): n₀ = 5.1944, χ₀ = -0.0459 eV⁻¹, χ = -0.0398 eV⁻¹, U = 3.353 eV
Mn (atom 12 and its equivalents): n₀ = 5.1702, χ₀ = -0.0412 eV⁻¹, χ = -0.0367 eV⁻¹, U = 2.970 eV

U by element, polymorph S3. The U used comes from the state before the last search, as the mean over that element's sites, and the last column is how far it moves when recalculated in that search's lowest state
element  U used (eV)  from             change (eV)
Mn       3.13         linear response  0.14

Occupation-matrix control in r²SCAN+U, polymorph S3, Mn with 3 electrons: 12 of 12 starts converged, and the lowest 10 end within 1 meV an ion of each other
above lowest (eV an ion)  gap (eV)  moments (μB)
0.0000                    2.42      Mn |m| 4.09 to 4.26

Our DFT code, U-ramping in r²SCAN+U, polymorph S3 (some columns)
ramp step   1: up U = 0.0000 eV  F+E_penalty+E_count = -29814.54167919 eV  (n_scf = 32, accepted)
ramp step   2: up U = 0.2500 eV  F+E_penalty+E_count = -29814.42772836 eV  (n_scf = 11, accepted)
ramp step   3: up U = 0.5000 eV  F+E_penalty+E_count = -29814.31611311 eV  (n_scf = 11, accepted)
ramp step   4: up U = 1.0000 eV  F+E_penalty+E_count = -29814.09963175 eV  (n_scf = 12, accepted)
ramp step   5: up U = 1.5000 eV  F+E_penalty+E_count = -29813.89174651 eV  (n_scf = 12, accepted)
ramp step   6: up U = 2.2500 eV  F+E_penalty+E_count = -29813.59505969 eV  (n_scf = 12, accepted)
ramp step   7: up U = 3.0000 eV  F+E_penalty+E_count = -29813.31531974 eV  (n_scf = 12, accepted)
ramp step   8: up U = 3.1300 eV  F+E_penalty+E_count = -29813.26846065 eV  (n_scf = 9, accepted)

The routes to the ground state at that U, polymorph S3. Each is named for its start, which the run is free to leave. The fillings tried have the nominal charge's count of electrons, or one within an electron of it. Where none of them beat the state that the search began with, an element's lowest filling is that state's
route                          E (eV)        gap (eV)  moments (μB)
lowest of all                  -29813.29639  2.706     Mn +4.09,+4.15,-4.25
each element's lowest filling  -29813.26846  2.423     Mn +4.09,+4.16,+4.26
Our code's search              -29813.29639  2.706     Mn +4.09,+4.15,-4.25
U-ramping                      -29813.26846  2.423     Mn +4.09,+4.16,+4.26

The state that goes on, after relaxation of the cell and atoms in r²SCAN+U+D4, polymorph S3
state      atoms  volume (Å³ an atom)  space group  E (eV)        gap (eV)  moments (μB)
filling 1  15     13.748               P1           -29814.69504  2.478     Mn +4.13,+4.19,+4.30

The primitive cell to which the supercells and wavevectors below refer, and its spins, polymorph S3
a =   5.3210   0.0000   0.0002  (Å; length 5.321)
b =   2.6402   4.6854   0.0045  (Å; length 5.378)
c =   2.6014  -1.2717   8.2704  (Å; length 8.763)
element  fractional position   moment (μB)
Mn       0.0205 0.8773 0.0359  +4.13
Mn       0.2943 0.7672 0.6138  +4.19
Mn       0.6134 0.5408 0.2146  +4.30

Collinear spin orders in r²SCAN+U, polymorph S3: the lowest 14 of 50, each against parallel spins in its own supercell (rows of the matrix on the primitive cell)
supercell    spins         above parallel (meV a primitive cell)  gap (eV)
100/010/001  uud           -24.231                                2.76
100/010/002  uudddu        -23.812                                2.85
100/010/002  uddduu        -22.495                                2.73
100/010/001  udd           -22.073                                2.66
101/010/002  ududud        -21.878                                2.85
200/010/001  uuuddd        -21.013                                2.82
103/013/004  ududuudududd  -20.300                                2.81
200/010/001  ududud        -20.081                                2.84
101/010/002  uuuddd        -19.316                                2.80
110/030/001  uuududddu     -18.882                                2.80
100/020/001  uudddu        -18.669                                2.91
103/013/004  uuudduddduud  -18.616                                2.73
100/011/002  uddduu        -17.953                                2.79
100/011/002  uudddu        -17.911                                2.89
